# Phonons of S21 in DFT: Zr5Po4F12

Calculated with VASP (r²SCAN+rVV10) and phonopy.

## The displacements

| Run | Atom | Displacement (Å) | Energy above the undisplaced cell (meV) | Restoring force over displacement (eV/Å²) | Electronic steps |
| --- | --- | --- | --- | --- | --- |
| 1 | F 1 | 0.0200 −0.0000 −0.0000 | 1.19 | 6.214 | 11 |
| 2 | F 1 | −0.0059 0.0191 −0.0000 | 0.80 | 3.945 | 11 |
| 3 | F 1 | −0.0042 −0.0037 0.0192 | 1.94 | 8.902 | 11 |
| 4 | F 2 | 0.0200 −0.0000 −0.0000 | 1.52 | 7.688 | 11 |
| 5 | F 2 | −0.0059 0.0191 −0.0000 | 3.29 | 16.536 | 11 |
| 6 | F 2 | −0.0042 −0.0037 0.0192 | 0.72 | 3.133 | 11 |
| 7 | F 3 | 0.0200 −0.0000 −0.0000 | 1.11 | 6.392 | 11 |
| 8 | F 3 | −0.0059 0.0191 −0.0000 | 0.69 | 2.423 | 12 |
| 9 | F 3 | −0.0042 −0.0037 0.0192 | 1.86 | 11.581 | 11 |
| 10 | F 4 | 0.0200 −0.0000 −0.0000 | 1.20 | 6.423 | 11 |
| 11 | F 4 | −0.0059 0.0191 −0.0000 | 0.89 | 4.069 | 11 |
| 12 | F 4 | −0.0042 −0.0037 0.0192 | 2.74 | 13.713 | 11 |
| 13 | F 5 | 0.0200 −0.0000 −0.0000 | 1.38 | 7.200 | 12 |
| 14 | F 5 | −0.0059 0.0191 −0.0000 | 0.37 | 2.135 | 11 |
| 15 | F 5 | −0.0042 −0.0037 0.0192 | 1.50 | 7.361 | 11 |
| 16 | F 6 | 0.0200 −0.0000 −0.0000 | 1.29 | 6.627 | 11 |
| 17 | F 6 | −0.0059 0.0191 −0.0000 | 0.82 | 3.973 | 11 |
| 18 | F 6 | −0.0042 −0.0037 0.0192 | 2.51 | 12.521 | 11 |
| 19 | F 7 | 0.0200 −0.0000 −0.0000 | 1.67 | 8.440 | 11 |
| 20 | F 7 | −0.0059 0.0191 −0.0000 | 1.16 | 5.180 | 11 |
| 21 | F 7 | −0.0042 −0.0037 0.0192 | 1.56 | 8.916 | 11 |
| 22 | F 8 | 0.0200 −0.0000 −0.0000 | 1.09 | 6.794 | 11 |
| 23 | F 8 | −0.0059 0.0191 −0.0000 | 2.53 | 12.321 | 11 |
| 24 | F 8 | −0.0042 −0.0037 0.0192 | 0.80 | 3.519 | 11 |
| 25 | F 9 | 0.0200 −0.0000 −0.0000 | 1.37 | 6.983 | 12 |
| 26 | F 9 | −0.0059 0.0191 −0.0000 | 2.49 | 12.719 | 11 |
| 27 | F 9 | −0.0042 −0.0037 0.0192 | 0.27 | 4.332 | 11 |
| 28 | F 10 | 0.0200 −0.0000 −0.0000 | 2.34 | 11.949 | 11 |
| 29 | F 10 | −0.0059 0.0191 −0.0000 | 1.13 | 5.543 | 11 |
| 30 | F 10 | −0.0042 −0.0037 0.0192 | 1.08 | 5.376 | 11 |
| 31 | F 11 | 0.0200 −0.0000 −0.0000 | 2.07 | 10.813 | 11 |
| 32 | F 11 | −0.0059 0.0191 −0.0000 | 1.64 | 7.954 | 11 |
| 33 | F 11 | −0.0042 −0.0037 0.0192 | 1.38 | 6.049 | 11 |
| 34 | F 12 | 0.0200 −0.0000 −0.0000 | 1.30 | 6.710 | 12 |
| 35 | F 12 | −0.0059 0.0191 −0.0000 | 0.23 | 1.656 | 11 |
| 36 | F 12 | −0.0042 −0.0037 0.0192 | 1.82 | 9.282 | 11 |
| 37 | F 13 | 0.0200 −0.0000 −0.0000 | 1.62 | 8.107 | 11 |
| 38 | F 13 | −0.0059 0.0191 −0.0000 | 0.86 | 4.017 | 11 |
| 39 | F 13 | −0.0042 −0.0037 0.0192 | 2.55 | 11.691 | 11 |
| 40 | F 14 | 0.0200 −0.0000 −0.0000 | 1.64 | 8.254 | 11 |
| 41 | F 14 | −0.0059 0.0191 −0.0000 | 3.37 | 16.582 | 11 |
| 42 | F 14 | −0.0042 −0.0037 0.0192 | 0.74 | 2.814 | 11 |
| 43 | F 15 | 0.0200 −0.0000 −0.0000 | 0.94 | 5.604 | 11 |
| 44 | F 15 | −0.0059 0.0191 −0.0000 | 0.57 | 2.705 | 11 |
| 45 | F 15 | −0.0042 −0.0037 0.0192 | 1.48 | 9.939 | 11 |
| 46 | F 16 | 0.0200 −0.0000 −0.0000 | 1.69 | 8.476 | 11 |
| 47 | F 16 | −0.0059 0.0191 −0.0000 | 3.18 | 15.850 | 11 |
| 48 | F 16 | −0.0042 −0.0037 0.0192 | 1.00 | 4.836 | 11 |
| 49 | F 17 | 0.0200 −0.0000 −0.0000 | 2.13 | 10.307 | 12 |
| 50 | F 17 | −0.0059 0.0191 −0.0000 | 1.76 | 9.196 | 11 |
| 51 | F 17 | −0.0042 −0.0037 0.0192 | 1.16 | 6.671 | 11 |
| 52 | F 18 | 0.0200 −0.0000 −0.0000 | 1.88 | 8.595 | 11 |
| 53 | F 18 | −0.0059 0.0191 −0.0000 | 1.51 | 7.439 | 11 |
| 54 | F 18 | −0.0042 −0.0037 0.0192 | 2.00 | 10.211 | 11 |
| 55 | F 19 | 0.0200 −0.0000 −0.0000 | 1.58 | 7.834 | 12 |
| 56 | F 19 | −0.0059 0.0191 −0.0000 | 1.12 | 5.777 | 11 |
| 57 | F 19 | −0.0042 −0.0037 0.0192 | 1.92 | 9.931 | 11 |
| 58 | F 20 | 0.0200 −0.0000 −0.0000 | 0.78 | 5.932 | 11 |
| 59 | F 20 | −0.0059 0.0191 −0.0000 | 2.63 | 13.322 | 11 |
| 60 | F 20 | −0.0042 −0.0037 0.0192 | 0.67 | 3.193 | 11 |
| 61 | F 21 | 0.0200 −0.0000 −0.0000 | 1.36 | 5.377 | 11 |
| 62 | F 21 | −0.0059 0.0191 −0.0000 | 2.43 | 11.664 | 11 |
| 63 | F 21 | −0.0042 −0.0037 0.0192 | 0.37 | 4.332 | 11 |
| 64 | F 22 | 0.0200 −0.0000 −0.0000 | 3.24 | 16.096 | 11 |
| 65 | F 22 | −0.0059 0.0191 −0.0000 | 0.93 | 4.675 | 11 |
| 66 | F 22 | −0.0042 −0.0037 0.0192 | 1.08 | 5.207 | 11 |
| 67 | F 23 | 0.0200 −0.0000 −0.0000 | 1.58 | 8.442 | 11 |
| 68 | F 23 | −0.0059 0.0191 −0.0000 | 1.05 | 5.735 | 11 |
| 69 | F 23 | −0.0042 −0.0037 0.0192 | 2.11 | 9.637 | 11 |
| 70 | F 24 | 0.0200 −0.0000 −0.0000 | 1.61 | 7.666 | 11 |
| 71 | F 24 | −0.0059 0.0191 −0.0000 | 2.79 | 15.181 | 11 |
| 72 | F 24 | −0.0042 −0.0037 0.0192 | 0.85 | 3.403 | 11 |
| 73 | Zr 25 | 0.0200 −0.0000 −0.0000 | 2.19 | 8.733 | 11 |
| 74 | Zr 25 | −0.0059 0.0191 −0.0000 | 1.62 | 8.480 | 11 |
| 75 | Zr 25 | −0.0042 −0.0037 0.0192 | 1.35 | 10.738 | 11 |
| 76 | Zr 26 | 0.0200 −0.0000 −0.0000 | 4.94 | 24.285 | 11 |
| 77 | Zr 26 | −0.0059 0.0191 −0.0000 | 4.81 | 23.270 | 11 |
| 78 | Zr 26 | −0.0042 −0.0037 0.0192 | 2.23 | 15.066 | 11 |
| 79 | Zr 27 | 0.0200 −0.0000 −0.0000 | 4.88 | 24.181 | 11 |
| 80 | Zr 27 | −0.0059 0.0191 −0.0000 | 4.70 | 23.710 | 11 |
| 81 | Zr 27 | −0.0042 −0.0037 0.0192 | 4.92 | 26.039 | 11 |
| 82 | Zr 28 | 0.0200 −0.0000 −0.0000 | 3.83 | 16.964 | 11 |
| 83 | Zr 28 | −0.0059 0.0191 −0.0000 | 2.98 | 16.201 | 11 |
| 84 | Zr 28 | −0.0042 −0.0037 0.0192 | 5.64 | 25.035 | 11 |
| 85 | Zr 29 | 0.0200 −0.0000 −0.0000 | 3.15 | 11.864 | 11 |
| 86 | Zr 29 | −0.0059 0.0191 −0.0000 | 4.13 | 19.159 | 11 |
| 87 | Zr 29 | −0.0042 −0.0037 0.0192 | 1.85 | 9.707 | 11 |
| 88 | Zr 30 | 0.0200 −0.0000 −0.0000 | 2.28 | 8.229 | 11 |
| 89 | Zr 30 | −0.0059 0.0191 −0.0000 | 1.54 | 8.449 | 11 |
| 90 | Zr 30 | −0.0042 −0.0037 0.0192 | 1.50 | 10.874 | 11 |
| 91 | Zr 31 | 0.0200 −0.0000 −0.0000 | 4.48 | 22.561 | 11 |
| 92 | Zr 31 | −0.0059 0.0191 −0.0000 | 4.73 | 22.861 | 11 |
| 93 | Zr 31 | −0.0042 −0.0037 0.0192 | 2.91 | 14.602 | 11 |
| 94 | Zr 32 | 0.0200 −0.0000 −0.0000 | 5.20 | 26.187 | 11 |
| 95 | Zr 32 | −0.0059 0.0191 −0.0000 | 4.53 | 23.493 | 11 |
| 96 | Zr 32 | −0.0042 −0.0037 0.0192 | 5.08 | 26.647 | 11 |
| 97 | Zr 33 | 0.0200 −0.0000 −0.0000 | 3.97 | 17.557 | 12 |
| 98 | Zr 33 | −0.0059 0.0191 −0.0000 | 3.72 | 17.428 | 11 |
| 99 | Zr 33 | −0.0042 −0.0037 0.0192 | 5.49 | 24.564 | 11 |
| 100 | Zr 34 | 0.0200 −0.0000 −0.0000 | 3.12 | 12.977 | 11 |
| 101 | Zr 34 | −0.0059 0.0191 −0.0000 | 2.92 | 17.492 | 11 |
| 102 | Zr 34 | −0.0042 −0.0037 0.0192 | 2.33 | 10.075 | 11 |
| 103 | Po 35 | 0.0200 −0.0000 −0.0000 | 1.37 | 7.719 | 11 |
| 104 | Po 35 | −0.0059 0.0191 −0.0000 | 0.48 | 3.345 | 11 |
| 105 | Po 35 | −0.0042 −0.0037 0.0192 | 1.94 | 8.546 | 11 |
| 106 | Po 36 | 0.0200 −0.0000 −0.0000 | 1.57 | 7.537 | 11 |
| 107 | Po 36 | −0.0059 0.0191 −0.0000 | 0.83 | 4.482 | 11 |
| 108 | Po 36 | −0.0042 −0.0037 0.0192 | 0.90 | 4.974 | 11 |
| 109 | Po 37 | 0.0200 −0.0000 −0.0000 | 0.15 | 6.406 | 11 |
| 110 | Po 37 | −0.0059 0.0191 −0.0000 | 1.36 | 5.208 | 11 |
| 111 | Po 37 | −0.0042 −0.0037 0.0192 | 2.15 | 6.676 | 11 |
| 112 | Po 38 | 0.0200 −0.0000 −0.0000 | 0.68 | 5.759 | 11 |
| 113 | Po 38 | −0.0059 0.0191 −0.0000 | 0.81 | 4.129 | 11 |
| 114 | Po 38 | −0.0042 −0.0037 0.0192 | 1.26 | 5.046 | 11 |
| 115 | Po 39 | 0.0200 −0.0000 −0.0000 | 1.13 | 7.058 | 11 |
| 116 | Po 39 | −0.0059 0.0191 −0.0000 | 1.04 | 3.152 | 11 |
| 117 | Po 39 | −0.0042 −0.0037 0.0192 | 1.13 | 7.157 | 11 |
| 118 | Po 40 | 0.0200 −0.0000 −0.0000 | 1.85 | 7.731 | 11 |
| 119 | Po 40 | −0.0059 0.0191 −0.0000 | 0.63 | 4.763 | 11 |
| 120 | Po 40 | −0.0042 −0.0037 0.0192 | 1.10 | 5.554 | 11 |
| 121 | Po 41 | 0.0200 −0.0000 −0.0000 | 0.49 | 6.557 | 11 |
| 122 | Po 41 | −0.0059 0.0191 −0.0000 | 1.37 | 5.361 | 11 |
| 123 | Po 41 | −0.0042 −0.0037 0.0192 | 2.03 | 6.828 | 11 |
| 124 | Po 42 | 0.0200 −0.0000 −0.0000 | 1.04 | 6.138 | 11 |
| 125 | Po 42 | −0.0059 0.0191 −0.0000 | 0.66 | 4.191 | 12 |
| 126 | Po 42 | −0.0042 −0.0037 0.0192 | 1.58 | 4.848 | 11 |
| 127 | F 1 | −0.0200 0.0000 0.0000 | 1.31 | 6.356 | 11 |
| 128 | F 1 | 0.0059 −0.0191 0.0000 | 0.77 | 3.843 | 11 |
| 129 | F 1 | 0.0042 0.0037 −0.0192 | 1.75 | 9.576 | 11 |
| 130 | F 2 | −0.0200 0.0000 0.0000 | 1.61 | 7.982 | 11 |
| 131 | F 2 | 0.0059 −0.0191 0.0000 | 3.32 | 16.490 | 11 |
| 132 | F 2 | 0.0042 0.0037 −0.0192 | 0.54 | 3.160 | 11 |
| 133 | F 3 | −0.0200 0.0000 0.0000 | 1.41 | 6.129 | 11 |
| 134 | F 3 | 0.0059 −0.0191 0.0000 | 0.32 | 2.444 | 11 |
| 135 | F 3 | 0.0042 0.0037 −0.0192 | 2.72 | 11.189 | 11 |
| 136 | F 4 | −0.0200 0.0000 0.0000 | 1.32 | 6.229 | 11 |
| 137 | F 4 | 0.0059 −0.0191 0.0000 | 0.74 | 4.126 | 11 |
| 138 | F 4 | 0.0042 0.0037 −0.0192 | 2.66 | 13.353 | 11 |
| 139 | F 5 | −0.0200 0.0000 0.0000 | 1.54 | 7.398 | 11 |
| 140 | F 5 | 0.0059 −0.0191 0.0000 | 0.53 | 2.311 | 11 |
| 141 | F 5 | 0.0042 0.0037 −0.0192 | 1.41 | 7.234 | 11 |
| 142 | F 6 | −0.0200 0.0000 0.0000 | 1.30 | 6.340 | 11 |
| 143 | F 6 | 0.0059 −0.0191 0.0000 | 0.77 | 4.017 | 11 |
| 144 | F 6 | 0.0042 0.0037 −0.0192 | 2.45 | 12.290 | 11 |
| 145 | F 7 | −0.0200 0.0000 0.0000 | 1.65 | 8.268 | 11 |
| 146 | F 7 | 0.0059 −0.0191 0.0000 | 0.94 | 5.393 | 11 |
| 147 | F 7 | 0.0042 0.0037 −0.0192 | 1.91 | 8.548 | 12 |
| 148 | F 8 | −0.0200 0.0000 0.0000 | 1.66 | 6.999 | 11 |
| 149 | F 8 | 0.0059 −0.0191 0.0000 | 2.38 | 12.291 | 11 |
| 150 | F 8 | 0.0042 0.0037 −0.0192 | 0.60 | 3.513 | 11 |
| 151 | F 9 | −0.0200 0.0000 0.0000 | 1.33 | 6.686 | 11 |
| 152 | F 9 | 0.0059 −0.0191 0.0000 | 2.58 | 12.769 | 12 |
| 153 | F 9 | 0.0042 0.0037 −0.0192 | 1.43 | 4.191 | 11 |
| 154 | F 10 | −0.0200 0.0000 0.0000 | 2.51 | 12.362 | 11 |
| 155 | F 10 | 0.0059 −0.0191 0.0000 | 1.08 | 5.488 | 11 |
| 156 | F 10 | 0.0042 0.0037 −0.0192 | 1.06 | 5.372 | 11 |
| 157 | F 11 | −0.0200 0.0000 0.0000 | 2.27 | 10.854 | 11 |
| 158 | F 11 | 0.0059 −0.0191 0.0000 | 1.54 | 7.898 | 11 |
| 159 | F 11 | 0.0042 0.0037 −0.0192 | 1.05 | 6.127 | 11 |
| 160 | F 12 | −0.0200 0.0000 0.0000 | 1.41 | 6.821 | 11 |
| 161 | F 12 | 0.0059 −0.0191 0.0000 | 0.44 | 1.594 | 11 |
| 162 | F 12 | 0.0042 0.0037 −0.0192 | 1.84 | 8.990 | 11 |
| 163 | F 13 | −0.0200 0.0000 0.0000 | 1.68 | 8.264 | 11 |
| 164 | F 13 | 0.0059 −0.0191 0.0000 | 0.77 | 4.092 | 11 |
| 165 | F 13 | 0.0042 0.0037 −0.0192 | 2.26 | 12.286 | 11 |
| 166 | F 14 | −0.0200 0.0000 0.0000 | 1.61 | 7.987 | 11 |
| 167 | F 14 | 0.0059 −0.0191 0.0000 | 3.23 | 16.472 | 11 |
| 168 | F 14 | 0.0042 0.0037 −0.0192 | 0.44 | 3.018 | 11 |
| 169 | F 15 | −0.0200 0.0000 0.0000 | 1.30 | 5.573 | 11 |
| 170 | F 15 | 0.0059 −0.0191 0.0000 | 0.53 | 2.694 | 11 |
| 171 | F 15 | 0.0042 0.0037 −0.0192 | 2.44 | 9.651 | 11 |
| 172 | F 16 | −0.0200 0.0000 0.0000 | 1.73 | 8.554 | 11 |
| 173 | F 16 | 0.0059 −0.0191 0.0000 | 3.13 | 15.689 | 11 |
| 174 | F 16 | 0.0042 0.0037 −0.0192 | 0.92 | 4.800 | 11 |
| 175 | F 17 | −0.0200 0.0000 0.0000 | 1.95 | 10.191 | 11 |
| 176 | F 17 | 0.0059 −0.0191 0.0000 | 1.94 | 9.279 | 11 |
| 177 | F 17 | 0.0042 0.0037 −0.0192 | 1.40 | 6.611 | 11 |
| 178 | F 18 | −0.0200 0.0000 0.0000 | 1.59 | 8.669 | 12 |
| 179 | F 18 | 0.0059 −0.0191 0.0000 | 1.42 | 7.217 | 12 |
| 180 | F 18 | 0.0042 0.0037 −0.0192 | 2.15 | 10.354 | 11 |
| 181 | F 19 | −0.0200 0.0000 0.0000 | 1.58 | 8.008 | 11 |
| 182 | F 19 | 0.0059 −0.0191 0.0000 | 1.14 | 5.603 | 11 |
| 183 | F 19 | 0.0042 0.0037 −0.0192 | 1.99 | 9.485 | 12 |
| 184 | F 20 | −0.0200 0.0000 0.0000 | 1.64 | 6.098 | 11 |
| 185 | F 20 | 0.0059 −0.0191 0.0000 | 2.67 | 13.276 | 11 |
| 186 | F 20 | 0.0042 0.0037 −0.0192 | 0.61 | 3.161 | 11 |
| 187 | F 21 | −0.0200 0.0000 0.0000 | 0.76 | 5.077 | 11 |
| 188 | F 21 | 0.0059 −0.0191 0.0000 | 2.24 | 11.734 | 11 |
| 189 | F 21 | 0.0042 0.0037 −0.0192 | 1.33 | 4.208 | 11 |
| 190 | F 22 | −0.0200 0.0000 0.0000 | 3.17 | 16.008 | 11 |
| 191 | F 22 | 0.0059 −0.0191 0.0000 | 0.95 | 4.769 | 11 |
| 192 | F 22 | 0.0042 0.0037 −0.0192 | 1.01 | 5.245 | 11 |
| 193 | F 23 | −0.0200 0.0000 0.0000 | 1.79 | 8.363 | 11 |
| 194 | F 23 | 0.0059 −0.0191 0.0000 | 1.27 | 5.862 | 11 |
| 195 | F 23 | 0.0042 0.0037 −0.0192 | 1.77 | 9.834 | 11 |
| 196 | F 24 | −0.0200 0.0000 0.0000 | 1.45 | 7.660 | 11 |
| 197 | F 24 | 0.0059 −0.0191 0.0000 | 3.31 | 15.336 | 11 |
| 198 | F 24 | 0.0042 0.0037 −0.0192 | 0.47 | 3.329 | 11 |
| 199 | Zr 25 | −0.0200 0.0000 0.0000 | 1.35 | 8.834 | 11 |
| 200 | Zr 25 | 0.0059 −0.0191 0.0000 | 1.73 | 8.232 | 11 |
| 201 | Zr 25 | 0.0042 0.0037 −0.0192 | 2.91 | 10.730 | 11 |
| 202 | Zr 26 | −0.0200 0.0000 0.0000 | 4.74 | 24.185 | 11 |
| 203 | Zr 26 | 0.0059 −0.0191 0.0000 | 4.50 | 23.425 | 11 |
| 204 | Zr 26 | 0.0042 0.0037 −0.0192 | 3.75 | 14.853 | 11 |
| 205 | Zr 27 | −0.0200 0.0000 0.0000 | 4.74 | 23.973 | 11 |
| 206 | Zr 27 | 0.0059 −0.0191 0.0000 | 4.75 | 23.656 | 11 |
| 207 | Zr 27 | 0.0042 0.0037 −0.0192 | 5.57 | 26.333 | 11 |
| 208 | Zr 28 | −0.0200 0.0000 0.0000 | 2.90 | 16.738 | 11 |
| 209 | Zr 28 | 0.0059 −0.0191 0.0000 | 3.49 | 16.101 | 11 |
| 210 | Zr 28 | 0.0042 0.0037 −0.0192 | 4.32 | 24.615 | 11 |
| 211 | Zr 29 | −0.0200 0.0000 0.0000 | 1.61 | 11.761 | 11 |
| 212 | Zr 29 | 0.0059 −0.0191 0.0000 | 3.52 | 18.998 | 11 |
| 213 | Zr 29 | 0.0042 0.0037 −0.0192 | 1.95 | 9.488 | 11 |
| 214 | Zr 30 | −0.0200 0.0000 0.0000 | 1.00 | 8.231 | 11 |
| 215 | Zr 30 | 0.0059 −0.0191 0.0000 | 1.87 | 8.554 | 11 |
| 216 | Zr 30 | 0.0042 0.0037 −0.0192 | 2.80 | 10.466 | 11 |
| 217 | Zr 31 | −0.0200 0.0000 0.0000 | 4.43 | 21.817 | 11 |
| 218 | Zr 31 | 0.0059 −0.0191 0.0000 | 4.42 | 22.730 | 11 |
| 219 | Zr 31 | 0.0042 0.0037 −0.0192 | 3.15 | 15.640 | 11 |
| 220 | Zr 32 | −0.0200 0.0000 0.0000 | 5.25 | 25.908 | 11 |
| 221 | Zr 32 | 0.0059 −0.0191 0.0000 | 4.94 | 24.080 | 11 |
| 222 | Zr 32 | 0.0042 0.0037 −0.0192 | 5.54 | 26.237 | 11 |
| 223 | Zr 33 | −0.0200 0.0000 0.0000 | 3.05 | 17.404 | 11 |
| 224 | Zr 33 | 0.0059 −0.0191 0.0000 | 3.23 | 17.224 | 11 |
| 225 | Zr 33 | 0.0042 0.0037 −0.0192 | 4.13 | 23.648 | 11 |
| 226 | Zr 34 | −0.0200 0.0000 0.0000 | 1.98 | 12.395 | 11 |
| 227 | Zr 34 | 0.0059 −0.0191 0.0000 | 4.06 | 17.318 | 11 |
| 228 | Zr 34 | 0.0042 0.0037 −0.0192 | 1.87 | 10.773 | 11 |
| 229 | Po 35 | −0.0200 0.0000 0.0000 | 1.65 | 7.421 | 11 |
| 230 | Po 35 | 0.0059 −0.0191 0.0000 | 0.85 | 3.321 | 11 |
| 231 | Po 35 | 0.0042 0.0037 −0.0192 | 1.52 | 8.829 | 11 |
| 232 | Po 36 | −0.0200 0.0000 0.0000 | 1.40 | 7.281 | 11 |
| 233 | Po 36 | 0.0059 −0.0191 0.0000 | 0.97 | 4.551 | 11 |
| 234 | Po 36 | 0.0042 0.0037 −0.0192 | 1.13 | 5.230 | 11 |
| 235 | Po 37 | −0.0200 0.0000 0.0000 | 2.45 | 6.606 | 11 |
| 236 | Po 37 | 0.0059 −0.0191 0.0000 | 0.70 | 5.113 | 11 |
| 237 | Po 37 | 0.0042 0.0037 −0.0192 | 0.48 | 6.529 | 11 |
| 238 | Po 38 | −0.0200 0.0000 0.0000 | 1.68 | 6.006 | 12 |
| 239 | Po 38 | 0.0059 −0.0191 0.0000 | 0.82 | 4.019 | 11 |
| 240 | Po 38 | 0.0042 0.0037 −0.0192 | 0.75 | 5.023 | 11 |
| 241 | Po 39 | −0.0200 0.0000 0.0000 | 1.67 | 6.968 | 11 |
| 242 | Po 39 | 0.0059 −0.0191 0.0000 | 0.23 | 3.126 | 11 |
| 243 | Po 39 | 0.0042 0.0037 −0.0192 | 1.81 | 7.520 | 11 |
| 244 | Po 40 | −0.0200 0.0000 0.0000 | 1.19 | 7.549 | 11 |
| 245 | Po 40 | 0.0059 −0.0191 0.0000 | 1.25 | 4.678 | 11 |
| 246 | Po 40 | 0.0042 0.0037 −0.0192 | 1.16 | 5.809 | 11 |
| 247 | Po 41 | −0.0200 0.0000 0.0000 | 2.16 | 6.680 | 11 |
| 248 | Po 41 | 0.0059 −0.0191 0.0000 | 0.77 | 5.368 | 11 |
| 249 | Po 41 | 0.0042 0.0037 −0.0192 | 0.67 | 6.689 | 11 |
| 250 | Po 42 | −0.0200 0.0000 0.0000 | 1.48 | 6.459 | 11 |
| 251 | Po 42 | 0.0059 −0.0191 0.0000 | 1.00 | 4.098 | 11 |
| 252 | Po 42 | 0.0042 0.0037 −0.0192 | 0.35 | 4.832 | 11 |

## The run that the report quotes

```
DAV:   5    -0.908449364260E+03    0.25084E-03   -0.18999E-02  9144   0.567E-01    0.125E-01
DAV:   6    -0.908449685723E+03   -0.32146E-03   -0.40147E-03  9288   0.290E-01    0.915E-02
DAV:   7    -0.908449686047E+03   -0.32456E-06   -0.10068E-03  8664   0.157E-01    0.278E-02
DAV:   8    -0.908449698152E+03   -0.12105E-04   -0.21797E-04  9368   0.530E-02    0.106E-02
DAV:   9    -0.908449701930E+03   -0.37774E-05   -0.41301E-05  5688   0.265E-02    0.551E-03
DAV:  10    -0.908449704405E+03   -0.24748E-05   -0.12322E-05  4544   0.122E-02    0.171E-03
DAV:  11    -0.908449705428E+03   -0.10230E-05   -0.40004E-06  4128   0.107E-02
   1 F= -.90844971E+03 E0= -.90844971E+03  d E =-.239162E-22
```

```
  FREE ENERGIE OF THE ION-ELECTRON SYSTEM (eV)
  ---------------------------------------------------
  free  energy   TOTEN  =      -908.44970543 eV

  energy  without entropy=     -908.44970543  energy(sigma->0) =     -908.44970543
 POSITION                                       TOTAL-FORCE (eV/Angst)
 -----------------------------------------------------------------------------------
     -3.92265      4.54563     12.26134         0.006718      0.003201     -0.011282
     -2.97922      2.29762     10.62475         0.013963      0.005117     -0.010573
      4.91203      4.50592      4.97073         0.004175     -0.006408      0.025612
     -3.45516      4.08993      8.28790         0.002905      0.000919      0.000636
      0.40456      1.15545      8.47736        -0.006348      0.003204      0.010880
     -2.26314      0.71199      8.49126         0.023427      0.008087     -0.019067
      3.40529     -0.57534      9.27435         0.073635      0.009551      0.062484
     -4.16141      2.18570     13.60306         0.013554      0.002320      0.001421
     -2.23818      2.54428      6.79489        -0.003542     -0.002239      0.032333
     -2.06766      4.58248     10.38804        -0.007295      0.002508     -0.001204
      2.98401      0.68354     11.46050         0.024933     -0.001046     -0.011609
     -0.76713      5.04388      8.31393        -0.002707      0.001480     -0.002195
     -2.60503      0.37418     12.50702         0.037004      0.006202      0.007963
      1.14828     -0.59921     10.29126        -0.026950      0.003398     -0.007272
     -1.55950      0.58560      5.06857         0.005797     -0.000141      0.032176
     -1.68666     -1.42010      9.99218         0.076504     -0.040899     -0.032174
      1.85280      4.55331      9.38938         0.010250     -0.004753      0.000919
      4.05235     -1.55153     11.37275         0.018247      0.009145     -0.011311
      2.66585      2.22327      9.42221        -0.011496      0.018327      0.005508
     -3.15330     -1.63681     13.93734         0.022879      0.008791      0.005944
     -0.97827     -1.16936      7.13178        -0.019804     -0.007463      0.024554
     -0.89984      0.83907     10.67295         0.092654      0.023982      0.008055
      2.11496      3.17107     11.55088         0.003003      0.009826     -0.004756
     -0.01521      3.14366     10.18943        -0.009707     -0.004609     -0.007771
     -1.26985      4.94108      3.36578        -0.022195     -0.002712      0.034879
      1.10539      1.43974     10.58799         0.163203     -0.004865      0.039134
     -4.07300      4.02453     10.29160        -0.024093     -0.073516      0.020226
     -2.08635      4.65069      6.79985        -0.015453      0.006745     -0.038552
      2.29295      3.80416     13.78230        -0.041241     -0.026190     -0.015861
     -0.05800      1.13762      3.40024        -0.031732     -0.001756      0.026915
      0.02249      5.23277     10.28994         0.066278      0.069739     -0.008158
     -2.84346      0.21176     10.48443        -0.521987     -0.051232      0.039779
     -0.88582      0.93559      6.92158        -0.010713     -0.012400     -0.076395
      3.41966      0.08765     13.81773        -0.035203      0.021695     -0.055050
      0.53834      1.20315     13.50060         0.005870      0.013895     -0.007320
      5.13491      2.39247      2.38967        -0.003972      0.001548      0.005563
      2.05142     -0.26888      1.77377         0.056167      0.000681     -0.030661
      1.68618     -0.38132      5.56754         0.022523      0.008050     -0.003451
      1.74412     -2.54348     13.20845         0.015755     -0.016677      0.022323
      3.96871      6.19878      2.32768        -0.015902      0.011057     -0.001675
      0.84381      3.52173      1.83345         0.041911     -0.003039     -0.026344
      0.51647      3.37737      5.62369         0.008985      0.010479     -0.024626
 -----------------------------------------------------------------------------------
    total drift:                                0.002328      0.007654      0.009273
```

## Frequencies at the wave vectors that the supercell holds, in THz

Further known sources of error: the phonons' missing dipole–dipole term.
